# Optical properties: Rb3SrCaCdCl9, polymorph S1112

The nominal charges in Rb3SrCaCdCl9 are Rb +1, Sr +2, Ca +2, Cd +2 and Cl -1.

Optical properties of Rb3SrCaCdCl9 in polymorph S1112
Structure: S1112 (P1), 60 atoms
Method: independent electrons in r²SCAN+rVV10, shifted by 0.77 eV to HSE06's gap
Left out: excitons, local fields (not in the ±; a field response has them), transitions that need a phonon, spin–orbit coupling in the spectrum, bands over 25 eV up


VASP, static dielectric tensor before the shift
     E(ev)        X           Y           Z          XY          YZ          ZX
    0.000000    2.850613    2.860095    2.859983    0.000133   -0.004113    0.000007

VASP, HSE06's levels at the band edges (eV)
 k-point     2 :       0.5000    0.0000    0.0000
  band No.  band energies     occupation
    243      -0.8640      2.00000
    244      -0.7910      2.00000
    245       4.6652      0.00000
    246       5.2783      0.00000
 k-point     1 :       0.0000    0.0000    0.0000
  band No.  band energies     occupation
    243      -0.8991      2.00000
    244      -0.8212      2.00000
    245       4.3865      0.00000
    246       5.1646      0.00000

Direct transitions in r²SCAN+rVV10, with oscillator strengths f along x, y, z
lowest: 4.434 eV at Γ, (Cl p 83% and Cd d 15%) → (Cd s 64%, Cl p 12% and Cl s 11%), f = 0.0002, 0.0029, 0.0839

First and highest prominent peaks of the mean ε₂ below 15 eV
6.06 eV: 0.71, Cl p → Cd s 60% and Cl p → Cl p 16%
9.40 eV: 3.85, Cl p → Ca d 27% and Cl p → Sr d 17%

Highest prominent peak of the loss function below 25 eV
21.9 eV: 1.50
at the end of that range it is higher, 1.66, so that peak isn't the main loss
the last 2 eV aren't reliable (no local fields, and the bands are running out)

Colour of daylight after 10 µm (CIELAB)
after the shift: L* 100, a* 0, b* 0
with no shift: L* 100, a* 0, b* 0

Values (± is the change between k-meshes, and at least the last digit; the spectrum's two meshes share their count along a₂ and a₃)
Gap in r²SCAN+rVV10 (eV): 4.41
Gap in HSE06 (eV): 5.18 ± 0.02
Least direct gap after the shift (eV): 5.20 ± 0.02
Gap in HSE06 with r²SCAN's spin–orbit change (eV): 5.17 ± 0.02
Mean electronic permittivity after the shift: 2.73 ± 0.01
Most that the missing bands could add to it, by the sum rule: 0.11
Mean permittivity with no shift: 2.86
Mean index at 589 nm: 1.674 ± 0.002
Birefringence at 589 nm without local fields: 0.004 ± 0.001
Abbe number: 43 ± 1
Energy at which absorption first reaches 1 per µm (eV): 5.48 ± 0.02
Absorption 0.5 eV above the least direct gap (1/µm): 4.1 ± 0.1
Exciton's radius in the hydrogen model (Å): 2.5 (under the model's least radius, 8; binding: no value)



Wall time and hardware
Rough PBE steps, only to start the orbitals (for the spectrum), in VASP at 600 eV, 60 atoms of S1112 (P1), 4 k-points, 300 bands: 364 s on 60 CPU cores (AMD EPYC)
r²SCAN+rVV10, self-consistent (for the spectrum), in VASP at 600 eV, 60 atoms of S1112 (P1), 4 k-points, 300 bands: 734 s on 60 CPU cores (AMD EPYC)
r²SCAN+rVV10, dielectric function at the held density (for the spectrum; 2 runs of its k-mesh series together), in VASP at 600 eV, 60 atoms of S1112 (P1), 8 k-points, 780 bands: 1819 s on 60 CPU cores (AMD EPYC)
r²SCAN+rVV10, dipoles at single k-points at the held density (for the spectrum), in VASP at 600 eV, 60 atoms of S1112 (P1), 2 k-points, 360 bands: 340 s on 60 CPU cores (AMD EPYC)
Rough PBE steps, only to start the orbitals (for HSE06's gap; the 2 starts that it took to settle the electrons), in VASP at 500 eV, 60 atoms of S1112 (P1), 4 k-points, 298 bands: 833 s on 16 CPU cores (Intel(R) Xeon(R) Processor @ 2.80GHz)
r²SCAN, self-consistent (for HSE06's gap; the 3 passes that it took to settle the electrons), in VASP at 500 eV, 60 atoms of S1112 (P1), 4 k-points, 298 bands: 15757 s on 16 CPU cores (Intel(R) Xeon(R) Processor @ 2.80GHz)
Rough PBE steps, only to start the orbitals (for HSE06's gap), in VASP at 500 eV, 60 atoms of S1112 (P1), 4 k-points, 300 bands: 554 s on 16 CPU cores (Intel(R) Xeon(R) Processor @ 2.80GHz)
r²SCAN, self-consistent (for HSE06's gap), in VASP at 500 eV, 60 atoms of S1112 (P1), 4 k-points, 300 bands: 1072 s on 16 CPU cores (Intel(R) Xeon(R) Processor @ 2.80GHz)
r²SCAN, continued with the band edges' points (for HSE06's gap), in VASP at 500 eV, 60 atoms of S1112 (P1), 5 k-points, 300 bands: 871 s on 16 CPU cores (Intel(R) Xeon(R) Processor @ 2.80GHz)
HSE06, self-consistent from converged r²SCAN orbitals (for HSE06's gap), in VASP at 500 eV, 60 atoms of S1112 (P1), 5 k-points, 272 bands: 5376 s on 16 CPU cores (Intel(R) Xeon(R) Processor @ 2.80GHz)
Rough PBE steps, only to start the orbitals (for the error bar of HSE06's gap; the 3 starts that it took to settle the electrons), in VASP at 500 eV, 60 atoms of S1112 (P1), 1 k-point, 300 bands: 282 s on 16 CPU cores (AMD EPYC)
r²SCAN, self-consistent (for the error bar of HSE06's gap; the 4 passes that it took to settle the electrons), in VASP at 500 eV, 60 atoms of S1112 (P1), 1 k-point, 300 bands: 755 s on 16 CPU cores (AMD EPYC)
r²SCAN, continued with the band edges' points (for the error bar of HSE06's gap), in VASP at 500 eV, 60 atoms of S1112 (P1), 2 k-points, 298 bands: 235 s on 16 CPU cores (AMD EPYC)
HSE06, self-consistent from converged r²SCAN orbitals (for the error bar of HSE06's gap), in VASP at 500 eV, 60 atoms of S1112 (P1), 2 k-points, 264 bands: 889 s on 16 CPU cores (AMD EPYC)
Rough PBE steps, only to start the orbitals (for the spin–orbit change), in VASP at 500 eV, 60 atoms of S1112 (P1), 1 k-point, 300 bands: 60 s on 16 CPU cores (AMD EPYC)
r²SCAN, self-consistent (for the spin–orbit change), in VASP at 500 eV, 60 atoms of S1112 (P1), 1 k-point, 300 bands: 84 s on 16 CPU cores (AMD EPYC)
r²SCAN, continued with the band edges' points (for the spin–orbit change), in VASP at 500 eV, 60 atoms of S1112 (P1), 2 k-points, 298 bands: 169 s on 16 CPU cores (AMD EPYC)
Rough PBE steps, only to start the orbitals of spinors (for the spin–orbit change), in VASP at 500 eV, 60 atoms of S1112 (P1), 1 k-point, 596 bands: 200 s on 16 CPU cores (AMD EPYC)
r²SCAN with spin–orbit coupling, self-consistent (for the spin–orbit change), in VASP at 500 eV, 60 atoms of S1112 (P1), 1 k-point, 596 bands: 398 s on 16 CPU cores (AMD EPYC)
r²SCAN with spin–orbit coupling, continued with the band edges' points (for the spin–orbit change), in VASP at 500 eV, 60 atoms of S1112 (P1), 2 k-points, 596 bands: 808 s on 16 CPU cores (AMD EPYC)

Further known sources of error: the limited number of empty bands.
